# The study of a defect for F1-4: Cs5NaSb2O8

Its self-consistent runs, the preliminary ones and those for corrections included. Energies and band edges depend on the cutoff and k-points, and different programs and functionals share no zero. A gap that is reported also takes in k-points off these meshes
| Program | Functional | Cutoff (eV) | Cell | Å³/atom | k-points | Energy (eV) | Band edges on its mesh (eV) | Pressure (GPa) | Largest force (eV/Å) |
| --- | --- | --- | --- | --- | --- | --- | --- | --- | --- |
| Our DFT code | r2scan+rvv10 | 500 | Cs10Na2Sb4O16 | 22.338 | 10 | −94908.61254 | 4.6111 8.1539 | −0.258 | 0.1232 |
| Our DFT code | r2scan+rvv10 | 500 | Cs10Na2Sb4O16 | 22.290 | 10 | −94908.61890 | 4.6357 8.2062 | −0.000 | 0.0008 |
| Our DFT code | r2scan+rvv10 | 500 | Cs10Na2Sb4O16 | 22.290 | 28 | −94908.61906 | 4.6357 8.2062 | −0.000 | 0.0008 |
| Our DFT code | r2scan (the frozen core as stored) | 500 | Cs10Na2Sb4O16 | 22.290 | 10 | −94943.61651 | 4.6600 8.2855 | 0.907 | 0.0349 |
| Our DFT code | r2scan (the frozen core as stored) | 500 | Cs10Na2Sb4O16 | 22.290 | 28 | −94943.61666 | 4.6600 8.2855 | 0.907 | 0.0349 |
| Our DFT code | r2scan (the frozen core as stored) | 500 | Cs10Na2Sb4O16 | 22.290 | 28 | −94943.61666 | 4.6600 8.2855 |  |  |
| Our DFT code | hse06 (the frozen core as stored) | 500 | Cs10Na2Sb4O16 | 22.290 | 6 | −94769.38468 | 3.8621 8.5221 |  |  |
| Our DFT code | r2scan (the frozen core as stored) | 500 | Cs10Na2Sb4O16 | 22.290 | 19 | −94943.61662 | 4.6600 8.2855 | 0.907 | 0.0349 |
| VASP | r2scan | 420 | Cs10Na2Sb4O16 | 22.290 | 19 | −511.28027 |  | 0.075 | 0.1570 |
| VASP | r2scan+rvv10 | 420 | Cs10Na2Sb4O16 | 22.290 | 19 | −503.34468 |  | −0.746 | 0.2025 |
| Our DFT code | r2scan | 500 | Cs10Na2Sb4O16 | 22.290 | 10 | −94943.64366 | 4.6595 8.2860 | 0.903 | 0.0361 |
| Our DFT code | r2scan | 500 | Cs10Na2Sb4O16 | 22.290 | 28 | −94943.64381 | 4.6595 8.2860 | 0.903 | 0.0361 |
| Our DFT code | r2scan | 500 | Cs10Na2Sb4O16 | 22.290 | 10 | −94943.64366 | 4.6595 8.2860 |  |  |
| Our DFT code | r2scan | 500 | Cs10Na2Sb4O16 | 22.290 | 10 | −94943.64367 | 4.6594 8.2860 |  |  |
| VASP | r2scan+rvv10 | 420 | Cs10Na2Sb4O16 | 22.290 | 19 | −503.34469 |  | −0.745 | 0.2025 |
| VASP | r2scan+rvv10 | 420 | Cs1 | 123.293 | 29 | −24.56278 |  | −0.104 | 0.0000 |
| VASP | r2scan+rvv10 | 420 | Na1 | 37.656 | 56 | −3.27982 |  | −0.263 | 0.0000 |
| VASP | r2scan+rvv10 | 420 | Sb2 | 31.584 | 111 | −51.07742 |  | −0.519 | 0.0882 |
| Our DFT code | r2scan+rvv10 (spin) | 500 | Cs12Sb4O16 | 25.550 | 6 | −103299.24740 | 4.1712 7.6320 | −1.098 | 0.1658 |
| Our DFT code | r2scan+rvv10 | 500 | Cs12Sb4O16 | 24.810 | 6 | −103299.32385 | 4.4266 7.9799 | −0.004 | 0.0406 |
| Our DFT code | r2scan+rvv10 | 500 | Cs12Sb4O16 | 24.810 | 16 | −103299.32407 | 4.4265 7.9799 | −0.005 | 0.0406 |
| Our DFT code | r2scan+rvv10 (spin) | 500 | Na6Sb2O8 | 12.112 | 20 | −26478.51674 | 5.6502 8.6530 | −1.231 | 0.0911 |
| Our DFT code | r2scan+rvv10 | 500 | Na6Sb2O8 | 11.952 | 14 | −26478.52705 | 5.7861 8.8804 | 0.116 | 0.0398 |
| Our DFT code | r2scan+rvv10 | 500 | Na6Sb2O8 | 11.952 | 63 | −26478.52750 | 5.7859 8.8803 | 0.118 | 0.0399 |
| Our DFT code | r2scan+rvv10 (spin) | 500 | Cs1O2 | 19.761 | 32 | −6817.92419 |  | 0.278 | 0.0295 |
| Our DFT code | r2scan+rvv10 (spin) | 500 | Cs1O2 | 19.909 | 48 | −6817.92857 |  | 0.167 | 0.0353 |
| Our DFT code | r2scan+rvv10 | 420 | Cs1O2 | 19.909 | 63 | −6817.63063 |  | −0.799 | 0.0597 |
| Our DFT code | r2scan+rvv10 (spin) | 420 | Cs1O2 | 19.909 | 63 | −6817.91846 |  | 0.210 | 0.0406 |
| Our DFT code | r2scan+rvv10 (spin) | 420 | Cs2O4 | 19.909 | 40 | −13635.87932 | 6.0292 6.5413 | 0.338 | 0.0519 |
| Our DFT code | r2scan+rvv10 (spin) | 420 | Cs2O4 | 19.909 | 38 | −13635.81816 |  | 0.403 | 0.0523 |
| Our DFT code | r2scan+rvv10 (spin) | 420 | Cs2O4 | 19.909 | 33 | −13635.88069 | 6.1039 6.6346 | 0.325 | 0.0550 |
| Our DFT code | r2scan+rvv10 (spin) | 420 | Cs2O4 | 19.909 | 48 | −13635.64359 |  | 0.181 | 0.0218 |
| Our DFT code | r2scan+rvv10 (spin) | 500 | Cs2O4 | 19.909 | 71 | −13635.90270 | 6.1044 6.6270 | 0.313 | 0.0515 |
| Our DFT code | r2scan+rvv10 (spin) | 500 | Cs8Na4Sb12O36 | 15.364 | 4 | −149859.24983 | 6.6547 9.2561 | −1.828 | 0.0793 |
| Our DFT code | r2scan+rvv10 | 500 | Cs8Na4Sb12O36 | 15.094 | 4 | −149859.33098 | 6.8585 9.6190 | 0.007 | 0.0559 |
| Our DFT code | r2scan+rvv10 | 500 | Cs8Na4Sb12O36 | 15.094 | 8 | −149859.33181 | 6.8584 9.6190 | 0.008 | 0.0559 |
| Our DFT code | r2scan+rvv10 (spin) | 500 | Cs2O1 | 33.024 | 16 | −11936.52658 | 6.0681 7.5106 | −0.355 | 0.0223 |
| Our DFT code | r2scan+rvv10 | 500 | Cs2O1 | 32.333 | 10 | −11936.52973 | 6.2305 7.7934 | −0.206 | 0.0168 |
| Our DFT code | r2scan+rvv10 | 500 | Cs2O1 | 32.333 | 58 | −11936.53048 | 6.2639 7.7935 | −0.206 | 0.0161 |
| Our DFT code | r2scan+rvv10 (spin) | 500 | Cs12Sb4O12 | 27.629 | 4 | −101027.92408 | 5.4548 9.0650 | −0.814 | 0.1482 |
| Our DFT code | r2scan+rvv10 | 500 | Cs12Sb4O12 | 26.793 | 4 | −101027.98359 | 5.7351 9.3907 | −0.016 | 0.0354 |
| Our DFT code | r2scan+rvv10 | 500 | Cs12Sb4O12 | 26.793 | 8 | −101027.98319 | 5.7845 9.3410 | −0.015 | 0.0355 |
| Our DFT code | r2scan+rvv10 (spin) | 500 | Na5Sb1O5 | 12.900 | 23 | −16785.35826 | 4.8711 7.2624 | −0.700 | 0.1105 |
| Our DFT code | r2scan+rvv10 | 500 | Na5Sb1O5 | 12.800 | 13 | −16785.36054 | 4.9596 7.3849 | 0.043 | 0.0188 |
| Our DFT code | r2scan+rvv10 | 500 | Na5Sb1O5 | 12.800 | 86 | −16785.36175 | 4.9588 7.3847 | 0.045 | 0.0195 |
| Our DFT code | r2scan+rvv10 (spin) | 500 | Na5Sb1O5 | 13.003 | 21 | −16785.35862 | 4.7751 7.1591 | −0.685 | 0.1225 |
| Our DFT code | r2scan+rvv10 | 500 | Na5Sb1O5 | 12.905 | 13 | −16785.36165 | 4.8604 7.2769 | 0.041 | 0.0310 |
| Our DFT code | r2scan+rvv10 | 500 | Na5Sb1O5 | 12.905 | 86 | −16785.36283 | 4.8597 7.2767 | 0.043 | 0.0316 |

Its other runs
| Program | Run | Functional | Cutoff or basis | Atoms | k-mesh | Charge | Energy (eV) | Levels round the gap (eV) |
| --- | --- | --- | --- | --- | --- | --- | --- | --- |
| VASP | supercell | pbesol | 300 eV | 64 | one point |  | −328.77763 | 0.975 0.989 4.239 4.691 |
| VASP | supercell | pbesol | 300 eV | 63 | one point | -1 | −322.66218 | 0.810 0.933 4.046 4.481 |
| VASP | supercell | pbesol | 300 eV | 63 | one point | -1 | −322.70862 | 0.832 0.842 4.043 4.497 |
| VASP | supercell | pbesol | 300 eV | 63 | one point | -1 | −322.95238 | 0.836 0.866 4.048 4.495 |
| VASP | supercell | pbesol | 300 eV | 63 | one point | +1 | −324.41327 | 0.601 0.619 0.629 3.990 |
| VASP | supercell | pbesol | 300 eV | 63 | one point | +1 | −324.39127 | 0.609 0.624 0.633 3.994 |
| VASP | supercell | pbesol | 300 eV | 63 | one point |  | −323.76946 | 0.659 0.677 4.013 4.444; 0.740 0.760 0.779 4.025 |
| VASP | supercell | pbesol | 300 eV | 63 | one point |  | −323.77195 | 0.661 0.674 4.013 4.443; 0.738 0.760 0.780 4.025 |
| VASP | supercell | r2scan+rvv10 | 420 eV | 64 | one point |  | −1006.77374 | 0.584 0.603 4.591 5.084 |
| VASP | supercell | r2scan+rvv10 | 420 eV | 63 | one point | -1 | −976.91209 | 0.413 0.466 4.373 4.871 |
| VASP | supercell distorted for a carrier | pbesol | 300 eV | 63 | one point | -1 | −322.17594 | 1.755 2.116 4.007 4.423 |
| VASP | supercell distorted for a carrier | pbesol | 300 eV | 63 | one point | -1 | −322.01395 | 1.531 2.168 4.024 4.452 |
| VASP | supercell distorted for a carrier | pbesol | 300 eV | 63 | one point | -1 | −322.03479 | 1.547 2.141 4.020 4.454 |
| VASP | supercell distorted for a carrier | r2scan+rvv10 | 420 eV | 63 | one point | -1 | −976.17864 | 1.344 1.708 4.335 4.800 |
| VASP | supercell distorted for a carrier | r2scan+rvv10 | 420 eV | 63 | one point | -1 | −975.99979 | 1.078 1.715 4.348 4.831 |
| VASP | supercell | pbesol | 300 eV | 63 | one point | -1 | −322.95783 | 0.831 0.864 4.048 4.495 |
| VASP | supercell | pbesol | 300 eV | 63 | one point | -1 | −322.95790 | 0.830 0.865 4.049 4.494 |
| VASP | supercell | pbesol | 300 eV | 64 | one point |  | −328.77275 | 0.976 0.992 4.236 4.688 |
